# A search under pressure: CeTm3Ga2

DFT here is VASP in r²SCAN+rVV10.

S2 at 5 GPa, as DFT relaxed it:
Pm; a 6.313, b 4.634, c 9.292, α 90.0, β 92.9, γ 90.0
Ce 1b 0.712 0.500 0.577
Ce 1a 0.919 0.000 0.684
Tm 1a 0.341 0.000 0.441
Tm 1a 0.830 0.000 0.065
Tm 1b 0.168 0.500 0.931
Tm 1a 0.445 0.000 0.801
Tm 1b 0.050 0.500 0.296
Tm 1b 0.540 0.500 0.201
Ga 1a 0.287 0.000 0.119
Ga 1a 0.791 0.000 0.365
Ga 1b 0.697 0.500 0.902
Ga 1b 0.220 0.500 0.617
Ce has 11 or 13 neighbours at 2.82–3.61 Å; Tm has 10 to 13 neighbours at 2.82–3.61 Å; Ga has 9 or 10 neighbours at 2.82–3.42 Å.

VASP's OSZICAR for S2 at 5 GPa, and the stress from its OUTCAR, to which the script adds a correction for the finite basis (the Pulay stress):
DAV: 126    -0.320067304246E+03   -0.98405E-02   -0.61815E-03 25740   0.248E-01    0.285E+00
DAV: 127    -0.320097223063E+03   -0.29919E-01   -0.13112E-01 26160   0.796E-01    0.235E+00
DAV: 128    -0.320102908757E+03   -0.56857E-02   -0.85330E-03 26160   0.275E-01    0.235E+00
DAV: 129    -0.320103618985E+03   -0.71023E-03   -0.61922E-04 23985   0.841E-02    0.233E+00
DAV: 130    -0.320106385063E+03   -0.27661E-02   -0.32989E-03 24105   0.159E-01    0.229E+00
DAV: 131    -0.320113428204E+03   -0.70431E-02   -0.30149E-02 26400   0.419E-01    0.231E+00
DAV: 132    -0.320114407070E+03   -0.97887E-03   -0.90329E-03 26265   0.290E-01    0.258E+00
DAV: 133    -0.320115374121E+03   -0.96705E-03   -0.21610E-03 24195   0.140E-01    0.252E+00
DAV: 134    -0.320115373447E+03    0.67406E-06   -0.86901E-05 22050   0.416E-02    0.251E+00
DAV: 135    -0.320116236904E+03   -0.86346E-03   -0.32369E-04 24525   0.452E-02    0.251E+00
DAV: 136    -0.320116109170E+03    0.12773E-03   -0.65816E-05 24705   0.252E-02    0.249E+00
DAV: 137    -0.320121135676E+03   -0.50265E-02   -0.68923E-02 24885   0.660E-01    0.230E+00
DAV: 138    -0.320122467505E+03   -0.13318E-02   -0.10100E-02 28140   0.265E-01    0.229E+00
DAV: 139    -0.320122780214E+03   -0.31271E-03   -0.33043E-03 26925   0.189E-01    0.209E+00
DAV: 140    -0.320121660250E+03    0.11200E-02   -0.12972E-02 27315   0.315E-01    0.164E+00
DAV: 141    -0.320121049218E+03    0.61103E-03   -0.48293E-03 24240   0.190E-01    0.154E+00
DAV: 142    -0.320124802780E+03   -0.37536E-02   -0.15251E-02 26685   0.343E-01    0.155E+00
DAV: 143    -0.320126173611E+03   -0.13708E-02   -0.12052E-02 26490   0.286E-01    0.143E+00
DAV: 144    -0.320126639388E+03   -0.46578E-03   -0.86783E-04 23205   0.992E-02    0.141E+00
DAV: 145    -0.320126961087E+03   -0.32170E-03   -0.39898E-04 25395   0.622E-02    0.137E+00
DAV: 146    -0.320128331168E+03   -0.13701E-02   -0.24166E-03 24150   0.111E-01    0.124E+00
DAV: 147    -0.320131846030E+03   -0.35149E-02   -0.13858E-02 26640   0.345E-01    0.823E-01
DAV: 148    -0.320134727739E+03   -0.28817E-02   -0.21230E-02 26985   0.358E-01    0.102E+00
DAV: 149    -0.320134887301E+03   -0.15956E-03   -0.51842E-03 24540   0.234E-01    0.721E-01
DAV: 150    -0.320134986561E+03   -0.99260E-04   -0.30819E-03 26265   0.150E-01    0.659E-01
DAV: 151    -0.320135531810E+03   -0.54525E-03   -0.71373E-03 25635   0.215E-01    0.589E-01
DAV: 152    -0.320134944203E+03    0.58761E-03   -0.16522E-03 24675   0.126E-01    0.572E-01
DAV: 153    -0.320135001669E+03   -0.57466E-04   -0.62985E-04 26070   0.110E-01    0.566E-01
DAV: 154    -0.320135652775E+03   -0.65111E-03   -0.21817E-03 24870   0.140E-01    0.578E-01
DAV: 155    -0.320135539548E+03    0.11323E-03   -0.59734E-04 24105   0.690E-02    0.609E-01
DAV: 156    -0.320136218441E+03   -0.67889E-03   -0.82495E-04 23025   0.942E-02    0.607E-01
DAV: 157    -0.320136196232E+03    0.22209E-04   -0.36757E-03 23520   0.141E-01    0.558E-01
DAV: 158    -0.320135667131E+03    0.52910E-03   -0.19920E-03 23580   0.116E-01    0.556E-01
DAV: 159    -0.320136020375E+03   -0.35324E-03   -0.20093E-04 24825   0.441E-02    0.548E-01
DAV: 160    -0.320136879939E+03   -0.85956E-03   -0.29676E-03 23280   0.163E-01    0.511E-01
DAV: 161    -0.320137205689E+03   -0.32575E-03   -0.24132E-03 26685   0.134E-01    0.431E-01
DAV: 162    -0.320137566178E+03   -0.36049E-03   -0.62217E-03 24915   0.192E-01    0.371E-01
DAV: 163    -0.320138514529E+03   -0.94835E-03   -0.22309E-03 25020   0.147E-01    0.387E-01
DAV: 164    -0.320139023516E+03   -0.50899E-03   -0.11709E-03 25155   0.110E-01    0.385E-01
DAV: 165    -0.320139582656E+03   -0.55914E-03   -0.12721E-03 24405   0.970E-02    0.360E-01
DAV: 166    -0.320140537551E+03   -0.95489E-03   -0.34550E-03 24375   0.156E-01    0.302E-01
DAV: 167    -0.320140844978E+03   -0.30743E-03   -0.13342E-03 25440   0.105E-01    0.239E-01
DAV: 168    -0.320140913875E+03   -0.68897E-04   -0.45930E-04 23415   0.746E-02    0.176E-01
DAV: 169    -0.320141389376E+03   -0.47550E-03   -0.12248E-03 23595   0.880E-02    0.171E-01
DAV: 170    -0.320141942155E+03   -0.55278E-03   -0.17335E-03 23265   0.106E-01    0.155E-01
DAV: 171    -0.320142216630E+03   -0.27448E-03   -0.70102E-04 24855   0.675E-02    0.140E-01
DAV: 172    -0.320142337048E+03   -0.12042E-03   -0.51577E-04 22995   0.520E-02    0.124E-01
DAV: 173    -0.320142531641E+03   -0.19459E-03   -0.66696E-04 23955   0.591E-02    0.114E-01
DAV: 174    -0.320142707567E+03   -0.17593E-03   -0.65740E-04 23205   0.614E-02    0.917E-02
DAV: 175    -0.320142782503E+03   -0.74936E-04   -0.27570E-04 23850   0.424E-02    0.886E-02
DAV: 176    -0.320142883946E+03   -0.10144E-03   -0.84220E-04 23325   0.649E-02    0.994E-02
DAV: 177    -0.320142905595E+03   -0.21649E-04   -0.25243E-04 23190   0.499E-02    0.766E-02
DAV: 178    -0.320142925035E+03   -0.19440E-04   -0.58883E-05 22215   0.220E-02    0.759E-02
DAV: 179    -0.320142932970E+03   -0.79346E-05   -0.15709E-05 14310   0.124E-02    0.725E-02
DAV: 180    -0.320142944852E+03   -0.11883E-04   -0.20492E-05 17220   0.127E-02    0.672E-02
DAV: 181    -0.320142971017E+03   -0.26165E-04   -0.14205E-04 23565   0.278E-02    0.533E-02
DAV: 182    -0.320142984810E+03   -0.13793E-04   -0.14648E-04 22770   0.267E-02    0.431E-02
DAV: 183    -0.320142989666E+03   -0.48555E-05   -0.42560E-05 19980   0.185E-02    0.390E-02
DAV: 184    -0.320142990261E+03   -0.59492E-06   -0.15626E-06 10365   0.739E-03
   1 F= -.32014299E+03 E0= -.32012102E+03  d E =-.439434E-01  mag=     1.8936
  in kB      46.03412    49.42790    48.04043     0.00000     0.00000    -1.66111
  external pressure =       47.83 kB  Pullay stress =        0.00 kB

S1 at 5 GPa, as DFT relaxed it:
P21/m; a 9.293, b 4.613, c 12.605, α 90.0, β 92.1, γ 90.0
Ce 2e 0.830 0.750 0.791
Ce 2e 0.934 0.250 0.899
Tm 2e 0.579 0.250 0.660
Tm 2e 0.706 0.750 0.526
Tm 2e 0.692 0.750 0.023
Tm 2e 0.073 0.750 0.584
Tm 2e 0.213 0.250 0.724
Tm 2e 0.443 0.750 0.825
Ga 2e 0.391 0.750 0.106
Ga 2e 0.104 0.750 0.354
Ga 2e 0.856 0.250 0.142
Ga 2e 0.611 0.250 0.402
Ce has 11 or 13 neighbours at 2.83–3.63 Å; Tm has 11 to 13 neighbours at 2.82–3.63 Å; Ga has 9 or 10 neighbours at 2.82–3.38 Å.

VASP's OSZICAR for S1 at 5 GPa, and the stress from its OUTCAR, to which the script adds a correction for the finite basis (the Pulay stress):
       N       E                     dE             d eps       ncg     rms          rms(c)
DAV:   1     0.269329372797E+04    0.26933E+04   -0.12194E+05 19040   0.206E+03
DAV:   2     0.164499320570E+02   -0.26768E+04   -0.25553E+04 19040   0.683E+02
DAV:   3    -0.589654808258E+03   -0.60610E+03   -0.57180E+03 27670   0.293E+02
DAV:   4    -0.681232664001E+03   -0.91578E+02   -0.84435E+02 30730   0.881E+01
DAV:   5    -0.687952384181E+03   -0.67197E+01   -0.64050E+01 30340   0.230E+01
DAV:   6    -0.688491758688E+03   -0.53937E+00   -0.52724E+00 34800   0.580E+00    0.101E+02
DAV:   7    -0.641859837119E+03    0.46632E+02   -0.33749E+01 27360   0.234E+01    0.820E+01
DAV:   8    -0.653899485011E+03   -0.12040E+02   -0.19144E+01 29500   0.171E+01    0.668E+01
DAV:   9    -0.645393471080E+03    0.85060E+01   -0.18458E+02 29650   0.499E+01    0.394E+01
DAV:  10    -0.650313140777E+03   -0.49197E+01   -0.44521E+01 29820   0.170E+01    0.232E+01
DAV:  11    -0.648870025031E+03    0.14431E+01   -0.40030E+00 28850   0.588E+00    0.224E+01
DAV:  12    -0.647522829973E+03    0.13472E+01   -0.71756E-01 32770   0.207E+00    0.198E+01
DAV:  13    -0.646132242004E+03    0.13906E+01   -0.29325E-01 33340   0.142E+00    0.182E+01
DAV:  14    -0.645137158233E+03    0.99508E+00   -0.16401E-01 28530   0.986E-01    0.181E+01
DAV:  15    -0.640341559436E+03    0.47956E+01   -0.56084E+00 29380   0.508E+00    0.896E+00
DAV:  16    -0.640994427026E+03   -0.65287E+00   -0.38868E+00 30370   0.511E+00    0.227E+01
DAV:  17    -0.640244511779E+03    0.74992E+00   -0.18515E+00 30090   0.287E+00    0.137E+01
DAV:  18    -0.640051580906E+03    0.19293E+00   -0.16569E+00 30130   0.378E+00    0.945E+00
DAV:  19    -0.640003219339E+03    0.48362E-01   -0.14621E-01 29680   0.159E+00    0.531E+00
DAV:  20    -0.640000591877E+03    0.26275E-02   -0.35592E-02 30880   0.866E-01    0.397E+00
DAV:  21    -0.640120391313E+03   -0.11980E+00   -0.22475E-01 28100   0.178E+00    0.600E+00
DAV:  22    -0.640178854775E+03   -0.58463E-01   -0.33594E-02 30470   0.608E-01    0.695E+00
DAV:  23    -0.640204045736E+03   -0.25191E-01   -0.64369E-03 30920   0.263E-01    0.767E+00
DAV:  24    -0.640086185862E+03    0.11786E+00   -0.39075E-02 28200   0.625E-01    0.541E+00
DAV:  25    -0.640225463129E+03   -0.13928E+00   -0.46379E-02 31730   0.689E-01    0.812E+00
DAV:  26    -0.640161625586E+03    0.63838E-01   -0.13893E-02 30240   0.326E-01    0.677E+00
DAV:  27    -0.640026104698E+03    0.13552E+00   -0.10989E-01 32450   0.113E+00    0.340E+00
DAV:  28    -0.640017694305E+03    0.84104E-02   -0.14939E-02 29770   0.340E-01    0.224E+00
DAV:  29    -0.640023968338E+03   -0.62740E-02   -0.16363E-03 26820   0.169E-01    0.226E+00
DAV:  30    -0.640035169914E+03   -0.11202E-01   -0.25511E-03 30420   0.165E-01    0.264E+00
DAV:  31    -0.640031928619E+03    0.32413E-02   -0.74520E-04 28530   0.869E-02    0.247E+00
DAV:  32    -0.640018219972E+03    0.13709E-01   -0.38407E-03 28550   0.199E-01    0.170E+00
DAV:  33    -0.640020834441E+03   -0.26145E-02   -0.45307E-04 27310   0.803E-02    0.174E+00
DAV:  34    -0.640019347085E+03    0.14874E-02   -0.11120E-04 24470   0.465E-02    0.162E+00
DAV:  35    -0.640015935462E+03    0.34116E-02   -0.34456E-04 25110   0.622E-02    0.139E+00
DAV:  36    -0.640011760021E+03    0.41754E-02   -0.74324E-04 25760   0.940E-02    0.104E+00
DAV:  37    -0.640011826921E+03   -0.66900E-04   -0.83859E-05 20930   0.289E-02    0.102E+00
DAV:  38    -0.640009894551E+03    0.19324E-02   -0.23415E-04 23690   0.566E-02    0.834E-01
DAV:  39    -0.640008468050E+03    0.14265E-02   -0.26576E-04 25390   0.554E-02    0.657E-01
DAV:  40    -0.640008816729E+03   -0.34868E-03   -0.29950E-05 19950   0.232E-02    0.695E-01
DAV:  41    -0.640008400795E+03    0.41593E-03   -0.21112E-05 17750   0.221E-02    0.637E-01
DAV:  42    -0.640007415151E+03    0.98564E-03   -0.21128E-04 22860   0.490E-02    0.474E-01
DAV:  43    -0.640007350875E+03    0.64276E-04   -0.48118E-05 22670   0.196E-02    0.441E-01
DAV:  44    -0.640007209367E+03    0.14151E-03   -0.24450E-05 20730   0.181E-02    0.403E-01
DAV:  45    -0.640006700027E+03    0.50934E-03   -0.17531E-04 24070   0.454E-02    0.259E-01
DAV:  46    -0.640006561983E+03    0.13804E-03   -0.67606E-05 24140   0.255E-02    0.189E-01
DAV:  47    -0.640006399954E+03    0.16203E-03   -0.11390E-04 24070   0.401E-02    0.889E-02
DAV:  48    -0.640006374069E+03    0.25884E-04   -0.11046E-04 23750   0.363E-02    0.627E-02
DAV:  49    -0.640006376996E+03   -0.29272E-05   -0.46165E-05 21490   0.217E-02
   1 F= -.64000638E+03 E0= -.63995781E+03  d E =-.971255E-01  mag=     0.0537
  in kB      45.98259    46.24620    46.03121     0.00000     0.00000     0.22490
  external pressure =       46.09 kB  Pullay stress =        0.00 kB

S3 at 5 GPa, as DFT relaxed it:
P21/m; a 9.274, b 4.547, c 12.886, α 90.0, β 91.8, γ 90.0
Ce 2e 0.305 0.250 0.546
Ce 2e 0.423 0.750 0.642
Tm 2e 0.068 0.750 0.420
Tm 2e 0.208 0.250 0.273
Tm 2e 0.185 0.250 0.782
Tm 2e 0.544 0.250 0.820
Tm 2e 0.685 0.750 0.974
Tm 2e 0.953 0.250 0.085
Ga 2e 0.903 0.250 0.348
Ga 2e 0.631 0.250 0.607
Ga 2e 0.367 0.750 0.888
Ga 2e 0.142 0.750 0.136
Ce has 11 or 13 neighbours at 2.80–3.68 Å; Tm has 10 to 13 neighbours at 2.82–3.68 Å; Ga has 9 or 10 neighbours at 2.82–3.44 Å.

VASP's OSZICAR for S3 at 5 GPa, and the stress from its OUTCAR, to which the script adds a correction for the finite basis (the Pulay stress):
       N       E                     dE             d eps       ncg     rms          rms(c)
DAV:   1     0.253562651108E+04    0.25356E+04   -0.12222E+05 20160   0.195E+03
DAV:   2    -0.484900825867E+02   -0.25841E+04   -0.24618E+04 20160   0.628E+02
DAV:   3    -0.613038747976E+03   -0.56455E+03   -0.53259E+03 29565   0.266E+02
DAV:   4    -0.685337466300E+03   -0.72299E+02   -0.66563E+02 32580   0.753E+01
DAV:   5    -0.689857856644E+03   -0.45204E+01   -0.43642E+01 33315   0.186E+01
DAV:   6    -0.690161856241E+03   -0.30400E+00   -0.30101E+00 34800   0.435E+00    0.100E+02
DAV:   7    -0.644227241579E+03    0.45935E+02   -0.57207E+01 30510   0.256E+01    0.862E+01
DAV:   8    -0.642230045390E+03    0.19972E+01   -0.14992E+01 31920   0.139E+01    0.520E+01
DAV:   9    -0.644521449488E+03   -0.22914E+01   -0.43014E+01 33180   0.191E+01    0.385E+01
DAV:  10    -0.640809487729E+03    0.37120E+01   -0.55958E+00 33315   0.686E+00    0.113E+01
DAV:  11    -0.640315228706E+03    0.49426E+00   -0.14076E+00 32835   0.323E+00    0.126E+01
DAV:  12    -0.640095651240E+03    0.21958E+00   -0.42653E-01 33945   0.148E+00    0.820E+00
DAV:  13    -0.640151610424E+03   -0.55959E-01   -0.84848E-02 32550   0.949E-01    0.955E+00
DAV:  14    -0.640175332211E+03   -0.23722E-01   -0.19846E-02 34500   0.460E-01    0.108E+01
DAV:  15    -0.640119493939E+03    0.55838E-01   -0.65014E-01 32805   0.209E+00    0.278E+00
DAV:  16    -0.640140547800E+03   -0.21054E-01   -0.88036E-02 31590   0.996E-01    0.184E+00
DAV:  17    -0.640150479973E+03   -0.99322E-02   -0.45976E-02 35205   0.563E-01    0.216E+00
DAV:  18    -0.640151731637E+03   -0.12517E-02   -0.10847E-02 31635   0.332E-01    0.176E+00
DAV:  19    -0.640154530303E+03   -0.27987E-02   -0.27072E-03 30465   0.141E-01    0.172E+00
DAV:  20    -0.640162557944E+03   -0.80276E-02   -0.81288E-03 30600   0.218E-01    0.154E+00
DAV:  21    -0.640175327251E+03   -0.12769E-01   -0.64405E-02 30720   0.697E-01    0.904E-01
DAV:  22    -0.640175489653E+03   -0.16240E-03   -0.93910E-03 27165   0.341E-01    0.525E-01
DAV:  23    -0.640177060568E+03   -0.15709E-02   -0.24400E-03 32130   0.123E-01    0.498E-01
DAV:  24    -0.640177724756E+03   -0.66419E-03   -0.70103E-04 29310   0.786E-02    0.487E-01
DAV:  25    -0.640179579723E+03   -0.18550E-02   -0.82078E-03 28665   0.232E-01    0.267E-01
DAV:  26    -0.640179696742E+03   -0.11702E-03   -0.95186E-04 28080   0.104E-01    0.302E-01
DAV:  27    -0.640179839975E+03   -0.14323E-03   -0.36696E-04 29310   0.496E-02    0.263E-01
DAV:  28    -0.640179939066E+03   -0.99091E-04   -0.30824E-04 25065   0.408E-02    0.186E-01
DAV:  29    -0.640179992163E+03   -0.53097E-04   -0.16013E-04 28380   0.263E-02    0.147E-01
DAV:  30    -0.640180017988E+03   -0.25825E-04   -0.38920E-05 22830   0.173E-02    0.149E-01
DAV:  31    -0.640180043098E+03   -0.25110E-04   -0.44511E-05 22185   0.163E-02    0.121E-01
DAV:  32    -0.640180070608E+03   -0.27509E-04   -0.11572E-04 24915   0.234E-02    0.748E-02
DAV:  33    -0.640180101188E+03   -0.30581E-04   -0.11372E-04 27060   0.230E-02    0.479E-02
DAV:  34    -0.640180120140E+03   -0.18952E-04   -0.93608E-05 25170   0.204E-02    0.317E-02
DAV:  35    -0.640180131076E+03   -0.10936E-04   -0.41588E-05 22770   0.151E-02    0.270E-02
DAV:  36    -0.640180137443E+03   -0.63677E-05   -0.37279E-05 21720   0.135E-02
   1 F= -.64018014E+03 E0= -.64013313E+03  d E =-.940163E-01  mag=     3.3484
  in kB      50.68376    50.57599    50.51471     0.00000     0.00000     0.59013
  external pressure =       50.59 kB  Pullay stress =        0.00 kB

Ce at 5 GPa, as DFT relaxed it:
Fm-3m; a 4.501, b 4.501, c 4.501, α 90.0, β 90.0, γ 90.0
Ce 4a 0.000 0.000 0.000
Ce has 12 neighbours at 3.18 Å.

VASP's OSZICAR for Ce at 5 GPa, and the stress from its OUTCAR, to which the script adds a correction for the finite basis (the Pulay stress):
       N       E                     dE             d eps       ncg     rms          rms(c)
DAV:   1    -0.306375475549E+02   -0.30638E+02   -0.37496E-01  6736   0.445E+00    0.284E+00
DAV:   2    -0.305836069295E+02    0.53941E-01   -0.47660E-02  5944   0.206E+00    0.968E-01
DAV:   3    -0.305839756813E+02   -0.36875E-03   -0.43393E-03  5832   0.414E-01    0.731E-01
DAV:   4    -0.305844050055E+02   -0.42932E-03   -0.44128E-04  5712   0.110E-01    0.249E-01
DAV:   5    -0.305845362816E+02   -0.13128E-03   -0.10481E-04  5232   0.614E-02    0.407E-02
DAV:   6    -0.305845561161E+02   -0.19835E-04   -0.10359E-05  5312   0.157E-02    0.212E-02
DAV:   7    -0.305845578517E+02   -0.17356E-05   -0.65226E-06  4680   0.138E-02    0.411E-03
DAV:   8    -0.305845577768E+02    0.74847E-07   -0.24285E-07  4312   0.301E-03
   1 F= -.30584558E+02 E0= -.30581901E+02  d E =-.531378E-02
  in kB      45.63996    45.63996    45.63996     0.00000     0.00000     0.00000
  external pressure =       45.64 kB  Pullay stress =        0.00 kB
